# A search under pressure: K16CaPb11Br32O4

DFT here is VASP in r²SCAN+rVV10.

Pb9Br10O4 at 5 GPa, as DFT relaxed it:
P4/n (origin choice 1); a 11.822, b 11.822, c 7.873, α 90.0, β 90.0, γ 90.0
Pb 2c 0.000 0.500 0.741
Pb 8g 0.246 0.070 0.825
Pb 8g 0.058 0.855 0.652
Br 2c 0.000 0.500 0.110
Br 8g 0.879 0.679 0.435
Br 2a 0.500 0.500 0.000
Br 8g 0.373 0.209 0.124
O 8g 0.111 0.048 0.629
Pb has 5 to 8 Br/O at 2.24–3.35 Å.

VASP's OSZICAR for Pb9Br10O4 at 5 GPa, and the stress from its OUTCAR, to which the script adds a correction for the finite basis (the Pulay stress):
       N       E                     dE             d eps       ncg     rms          rms(c)
DAV:   1    -0.136046138276E+04   -0.13605E+04   -0.74270E+00  4408   0.138E+01    0.285E+00
DAV:   2    -0.136025515767E+04    0.20623E+00   -0.90189E-01  5640   0.578E+00    0.116E+00
DAV:   3    -0.136025968785E+04   -0.45302E-02   -0.39232E-01  6232   0.202E+00    0.860E-01
DAV:   4    -0.136025175240E+04    0.79355E-02   -0.36947E-02  5432   0.159E+00    0.382E-01
DAV:   5    -0.136025438644E+04   -0.26340E-02   -0.27639E-02  5816   0.553E-01    0.191E-01
DAV:   6    -0.136025355992E+04    0.82651E-03   -0.19992E-03  5512   0.320E-01    0.735E-02
DAV:   7    -0.136025367891E+04   -0.11899E-03   -0.23937E-03  5000   0.113E-01    0.411E-02
DAV:   8    -0.136025367538E+04    0.35289E-05   -0.11362E-04  4344   0.686E-02
   1 F= -.13602537E+04 E0= -.13602537E+04  d E =-.165496E-91
  in kB      48.78900    48.78900    48.84857     0.00001     0.00000     0.00000
  external pressure =       48.81 kB  Pullay stress =        0.00 kB

KPb2Br5 at 5 GPa, as DFT relaxed it:
I4/mcm; a 8.058, b 8.058, c 13.154, α 90.0, β 90.0, γ 90.0
K 4a 0.000 0.000 0.250
Pb 8h 0.656 0.156 0.500
Br 16l 0.155 0.345 0.148
Br 4c 0.000 0.000 0.500
K has 10 Br at 3.29–3.33 Å; Pb has 8 Br at 2.91–3.17 Å.

VASP's OSZICAR for KPb2Br5 at 5 GPa, and the stress from its OUTCAR, to which the script adds a correction for the finite basis (the Pulay stress):
       N       E                     dE             d eps       ncg     rms          rms(c)
DAV:   1    -0.389311920578E+03   -0.38931E+03   -0.28876E+00  3720   0.121E+01    0.107E+00
DAV:   2    -0.389314773776E+03   -0.28532E-02   -0.17652E-01  4464   0.361E+00    0.770E-01
DAV:   3    -0.389313800232E+03    0.97354E-03   -0.11890E-02  4064   0.732E-01    0.422E-01
DAV:   4    -0.389314443937E+03   -0.64371E-03   -0.56896E-03  3952   0.539E-01    0.115E-01
DAV:   5    -0.389314555970E+03   -0.11203E-03   -0.54784E-04  4272   0.158E-01    0.719E-02
DAV:   6    -0.389314558899E+03   -0.29287E-05   -0.54778E-05  3528   0.422E-02    0.286E-02
DAV:   7    -0.389314564195E+03   -0.52960E-05   -0.44094E-06  2032   0.224E-02    0.368E-03
DAV:   8    -0.389314565578E+03   -0.13833E-05   -0.19986E-06  1896   0.185E-02
   1 F= -.38931457E+03 E0= -.38931457E+03  d E =-.508172E-20
  in kB      49.69321    49.69321    49.69807     0.00000     0.00000    -0.00000
  external pressure =       49.69 kB  Pullay stress =        0.00 kB

CaO at 5 GPa, as DFT relaxed it:
Fm-3m; a 4.716, b 4.716, c 4.716, α 90.0, β 90.0, γ 90.0
Ca 4b 0.500 0.000 0.000
O 4a 0.000 0.000 0.000
Ca has 6 O at 2.36 Å.

VASP's OSZICAR for CaO at 5 GPa, and the stress from its OUTCAR, to which the script adds a correction for the finite basis (the Pulay stress):
       N       E                     dE             d eps       ncg     rms          rms(c)
DAV:   1    -0.240658445707E+02   -0.24066E+02   -0.12361E+00  2320   0.611E+00    0.143E+00
DAV:   2    -0.240175612183E+02    0.48283E-01   -0.33416E-01  2928   0.298E+00    0.104E+00
DAV:   3    -0.240149955677E+02    0.25657E-02   -0.77514E-03  2672   0.569E-01    0.361E-01
DAV:   4    -0.240145982055E+02    0.39736E-03   -0.11872E-03  2720   0.304E-01    0.776E-02
DAV:   5    -0.240146251624E+02   -0.26957E-04   -0.11875E-04  2864   0.531E-02    0.265E-02
DAV:   6    -0.240146330495E+02   -0.78871E-05   -0.18704E-05  2320   0.390E-02    0.684E-03
DAV:   7    -0.240146326467E+02    0.40283E-06   -0.83799E-07  1920   0.655E-03
   1 F= -.24014633E+02 E0= -.24014633E+02  d E =-.572669E-27
  in kB      48.87305    48.87305    48.87305    -0.00000     0.00000     0.00000
  external pressure =       48.87 kB  Pullay stress =        0.00 kB

KBr at 5 GPa, as DFT relaxed it:
Pm-3m; a 3.727, b 3.727, c 3.727, α 90.0, β 90.0, γ 90.0
K 1a 0.000 0.000 0.000
Br 1b 0.500 0.500 0.500
K has 8 Br at 3.23 Å.

VASP's OSZICAR for KBr at 5 GPa, and the stress from its OUTCAR, to which the script adds a correction for the finite basis (the Pulay stress):
       N       E                     dE             d eps       ncg     rms          rms(c)
DAV:   1    -0.250076721309E+02   -0.25008E+02   -0.44263E-01  1360   0.307E+00    0.563E-01
DAV:   2    -0.250042538643E+02    0.34183E-02   -0.10046E-02  2080   0.475E-01    0.328E-01
DAV:   3    -0.250036881688E+02    0.56570E-03   -0.48776E-03  1888   0.261E-01    0.120E-01
DAV:   4    -0.250037164255E+02   -0.28257E-04   -0.16363E-04  1664   0.624E-02    0.851E-02
DAV:   5    -0.250037515634E+02   -0.35138E-04   -0.72474E-05  1488   0.426E-02    0.247E-02
DAV:   6    -0.250037513919E+02    0.17153E-06   -0.44018E-06  1888   0.979E-03
   1 F= -.25003751E+02 E0= -.25003751E+02  d E =-.114867E-13
  in kB      49.69571    49.69571    49.69571    -0.00000    -0.00000     0.00000
  external pressure =       49.70 kB  Pullay stress =        0.00 kB
